# Powder patterns and thermal motion: LuGa2W3, polymorph S4

DFT here is VASP in r²SCAN+rVV10.

LuGa2W3 is treated as an alloy, with no charges.

Conventional cell of polymorph S4 at 300 K, from DFT's static cell and the learned potential's expansion by zero-point and thermal motion together
| Space group | a (Å) | b | c | α (°) | β | γ |
| --- | --- | --- | --- | --- | --- | --- |
| C2/m | 17.630 | 6.578 | 15.704 | 90.0 | 114.9 | 90.0 |

Its highest X-ray peaks from 2θ = 3.1° to 70°, simulated for a wavelength of 1.5406 Å and lines 0.12° wide, each given by the reflection that adds the most at its top, and how far the learned potential's own cell would shift that
| h k l | d (Å) | 2θ (°) | Peak's height (highest = 100) | Shift in 2θ (°) |
| --- | --- | --- | --- | --- |
| 0 0 1 | 14.241 | 6.20 | 100 | −0.03 |
| 4 2 −4 | 2.393 | 37.56 | 70 | −0.09 |
| 0 0 6 | 2.374 | 37.88 | 19 | −0.21 |
| 4 2 2 | 2.212 | 40.76 | 49 | −0.11 |
| 8 0 −3 | 2.204 | 40.92 | 28 | −0.12 |
| 8 0 −9 | 1.615 | 56.96 | 11 | −0.26 |

Mean square displacements in S4 at 300 K, in the learned potential (Å²)
| Ga | Lu | W |
| --- | --- | --- |
| 0.0074 | 0.0052 | 0.0026 |

Limits and warnings
Texture, absorption, anomalous scattering and diffuse scattering are left out.
